# Fermi surface and conduction: Ta5Sb4As5Se8N18, polymorph S2

The nominal charges in Ta5Sb4As5Se8N18 are Ta +5, Sb +5, As +5, Se -2 and N -3.

The Fermi surface of state S2, which stands for 100% of the polymorph at 300 K (VASP, r²SCAN without spin polarisation or U; no spin–orbit coupling; BoltzTraP2; directions are Cartesian; ± is the change on a mesh twice as coarse)
| Quantity at 300 K | Value |
| --- | --- |
| Bands that are partly filled | 3 |
| The widest one's width (eV) | 1.85 |
| States per eV and atom | 0.0512 ± 0.0018 |
| Mean σ/τ (10¹⁹ S/(m s)) | 3.37 ± 0.03 |
| Unscreened plasma energy along (0.00, 0.00, 1.00) (eV) | under 0.01 |
| Unscreened plasma energy along (0.00, 1.00, 0.00) (eV) | 0.155 ± 0.020 |
| Unscreened plasma energy along (1.00, 0.00, 0.00) (eV) | 2.22 ± 0.01 |
| Root mean square speed (10⁶ m/s) | 0.52 |
| Resistivity times free path, for grains side by side (10⁻¹⁶ Ω m²) | 159 ± 1 |
| Seebeck coefficient with one time between collisions (μV/K) | −1.9 ± 3.0 |

Conditions
The crystal conducts over twenty times better along (1.00, 0.00, 0.00) than across it. A metal so nearly one-dimensional is prone to a distortion or a spin wave that a larger cell would allow. Across that axis band transport hardly applies. Spin–orbit coupling, which is strong on Ta, may split bands and reshape the sheets.

Wall time and hardware
VASP, r²SCAN, the density and the bands on the dense mesh, with their sums; 40 atoms; 5689 s on 60 CPUs (AMD EPYC)
